# Local structure and the atoms' vibrations: CeCr2AgO8, polymorph S44

The nominal charges in CeCr2AgO8 are Ce +3, Cr +6, Ag +1 and O -2.

Local structure and the atoms' vibrations of polymorph S44: near contacts, from the learned potential's harmonic phonons
| Pair | Contacts in the primitive cell | Mean length (Å) | Static variance (Å²) | Thermal σ² at 20 K (Å²) | At 300 K | Range of lengths (Å) | Range of σ² at 300 K |
| --- | --- | --- | --- | --- | --- | --- | --- |
| Cr–O | 16 | 1.650 | 0.0002 | 0.0016 | 0.0017 | 1.629 to 1.678 | 0.0016 to 0.0018 |
| Ag–O | 10 | 2.439 | 0.0004 | 0.0055 | 0.0191 | 2.409 to 2.469 | 0.0152 to 0.0292 |
| Ce–O | 18 | 2.522 | 0.0109 | 0.0044 | 0.0113 | 2.415 to 2.778 | 0.0063 to 0.0303 |

The atoms' vibrations in S44, where β is the reduced partition function ratio for a nominal isotope one unit heavier than the element's mean mass
| Element | Kinetic energy at 300 K (meV) | Mean force constant (N/m) | 1000 ln β per mass unit at 300 K | At 600 K |
| --- | --- | --- | --- | --- |
| O | 54.77 | 245 | 36.38 | 10.39 |
| Cr | 57.04 | 933 | 13.33 | 3.87 |
| Ag | 39.28 | 44 | 0.18 | 0.05 |
| Ce | 40.24 | 167 | 0.40 | 0.10 |

Limits and warnings
The motion is harmonic, so the peaks are symmetric. These values have no error bar of their own.
For these phonons DFT's structure of S44 was relaxed afresh in the learned potential, which changed it by −0.9% in volume and up to 0.57 Å in an atom's place. The phonons are those of the result, which can differ from the search's structure too.
The potential has no spins, so magnetic order, its heat capacity and its coupling to the lattice are left out.
For Ag in S44 44% of the rms force isn't harmonic at 300 K, so that element's motion is rough from there.
No separate long-range electric term is added to the phonons, so the splitting of longitudinal from transverse optical modes is missing at Γ and rough near it.

Wall time and hardware
The phonons, the pair distributions and the neutron spectra together, in the learned potential, for S44 (24 atoms in the cell): 43 s on one H100 and 20 CPU cores, both shared with up to five other calculations.
